# A pull to the peak of the stress for S2: MgCu2Se3O8

Its self-consistent runs, the preliminary ones and those for corrections included. Energies and band edges depend on the cutoff and k-points, and different programs and functionals share no zero. A gap that is reported also takes in k-points off these meshes
| Program | Functional | Cutoff (eV) | Cell | Å³/atom | k-points | Energy (eV) | Band edges on its mesh (eV) | Pressure (GPa) | Largest force (eV/Å) |
| --- | --- | --- | --- | --- | --- | --- | --- | --- | --- |
| Our DFT code | r2scan+rvv10 | 500 | Cu8Mg4Se12O32 | 13.484 | 8 | −144627.66750 | 7.7533 9.7841 | −0.004 | 0.0065 |
| Our DFT code | r2scan+rvv10 | 500 | Cu8Mg4Se12O32 | 13.484 | 31 | −144627.66758 | 7.7612 9.7679 | −0.004 | 0.0065 |
| Our DFT code | r2scan+rvv10 | 500 | Cu8Mg4Se12O32 | 13.543 | 13 | −144627.65577 | 7.7027 9.7231 | −0.012 | 0.0012 |
| Our DFT code | r2scan+rvv10 | 500 | Cu8Mg4Se12O32 | 13.679 | 13 | −144627.63903 | 7.5642 9.5972 | −0.571 | 0.0008 |
| Our DFT code | r2scan+rvv10 | 500 | Cu8Mg4Se12O32 | 13.679 | 13 | −144627.63943 | 7.5629 9.5981 | −0.593 | 0.0017 |
| Our DFT code | r2scan+rvv10 | 500 | Cu8Mg4Se12O32 | 13.542 | 13 | −144627.63631 | 7.7084 9.7273 | −0.060 | 0.0012 |
| Our DFT code | r2scan+rvv10 | 500 | Cu8Mg4Se12O32 | 13.542 | 13 | −144627.64623 | 7.7047 9.7151 | 0.032 | 0.0013 |
| Our DFT code | r2scan+rvv10 | 500 | Cu8Mg4Se12O32 | 13.542 | 13 | −144627.64790 | 7.7005 9.7274 | 0.004 | 0.0020 |
| Our DFT code | r2scan+rvv10 | 500 | Cu8Mg4Se12O32 | 13.577 | 13 | −144627.65712 | 7.6677 9.6913 | −0.150 | 0.0011 |
| Our DFT code | r2scan+rvv10 | 500 | Cu8Mg4Se12O32 | 13.849 | 13 | −144627.51349 | 7.4138 9.4743 | −0.476 | 0.0013 |
| Our DFT code | r2scan+rvv10 | 500 | Cu8Mg4Se12O32 | 13.858 | 13 | −144627.51374 | 7.4050 9.4662 | −0.517 | 0.0011 |
| Our DFT code | r2scan+rvv10 | 500 | Cu8Mg4Se12O32 | 14.223 | 13 | −144627.13196 | 7.0827 9.1249 | −0.772 | 0.0018 |
| Our DFT code | r2scan+rvv10 | 500 | Cu8Mg4Se12O32 | 14.232 | 13 | −144627.13269 | 7.0752 9.1136 | −0.813 | 0.0010 |
| Our DFT code | r2scan+rvv10 | 500 | Cu8Mg4Se12O32 | 14.595 | 13 | −144626.67964 | 6.7679 8.5905 | −1.120 | 0.0013 |
| Our DFT code | r2scan+rvv10 | 500 | Cu8Mg4Se12O32 | 14.514 | 13 | −144626.69355 | 6.8414 8.6598 | −0.943 | 0.0015 |
| Our DFT code | r2scan+rvv10 | 500 | Cu8Mg4Se12O32 | 14.423 | 13 | −144626.69885 | 6.9234 8.7455 | −0.725 | 0.0011 |
| Our DFT code | r2scan+rvv10 | 500 | Cu8Mg4Se12O32 | 14.425 | 13 | −144626.69920 | 6.9214 8.7444 | −0.729 | 0.0011 |
| Our DFT code | r2scan+rvv10 | 500 | Cu8Mg4Se12O32 | 14.425 | 13 | −144626.69926 | 6.9209 8.7449 | −0.732 | 0.0016 |
| Our DFT code | r2scan+rvv10 | 500 | Cu8Mg4Se12O32 | 14.046 | 13 | −144627.34339 | 7.2367 9.3106 | −0.691 | 0.0016 |
| Our DFT code | r2scan+rvv10 | 500 | Cu8Mg4Se12O32 | 14.331 | 13 | −144626.90499 | 6.9980 8.8483 | −0.722 | 0.0021 |
| Our DFT code | r2scan+rvv10 | 500 | Cu8Mg4Se12O32 | 14.346 | 13 | −144626.90666 | 6.9854 8.8414 | −0.782 | 0.0009 |
| Our DFT code | r2scan+rvv10 | 500 | Cu8Mg4Se12O32 | 14.351 | 13 | −144626.90682 | 6.9811 8.8401 | −0.795 | 0.0017 |
| Our DFT code | r2scan+rvv10 | 500 | Cu8Mg4Se12O32 | 14.140 | 13 | −144627.24189 | 7.1551 9.2258 | −0.754 | 0.0021 |
